# Powder patterns and thermal motion: Zn4HI7, polymorph S2

DFT here is VASP in r²SCAN+rVV10.

The nominal charges in Zn4HI7 are Zn +2, H -1 and I -1.

Conventional cell of polymorph S2 at 300 K, from DFT's static cell and the learned potential's expansion by zero-point and thermal motion together
| Space group | a (Å) | b | c | α (°) | β | γ |
| --- | --- | --- | --- | --- | --- | --- |
| P1 | 4.232 | 4.304 | 44.626 | 90.0 | 87.3 | 90.0 |

Its highest X-ray peaks from 2θ = 3.1° to 70°, simulated for a wavelength of 1.5406 Å and lines 0.12° wide, each given by the reflection that adds the most at its top, and how far the learned potential's own cell would shift that
| h k l | d (Å) | 2θ (°) | Peak's height (highest = 100) | Shift in 2θ (°) |
| --- | --- | --- | --- | --- |
| 0 1 −7 | 3.565 | 24.96 | 100 | 0.18 |
| 1 0 8 | 3.447 | 25.83 | 92 | 0.21 |
| 1 1 1 | 3.016 | 29.60 | 31 | 0.54 |
| 1 1 −14 | 2.153 | 41.92 | 92 | 0.11 |
| 2 0 1 | 2.116 | 42.70 | 21 | 0.87 |
| 2 1 −6 | 1.820 | 50.08 | 24 | 0.87 |

Mean square displacements in S2 at 300 K, in the learned potential (Å²)
| H | Zn | I |
| --- | --- | --- |
| 0.0445 | 0.0246 | 0.0254 |

Limits and warnings
Texture, absorption, anomalous scattering and diffuse scattering are left out.
With the force constants interpolated between the supercell's own wave vectors, S2 has imaginary modes down to 0.16i THz, which are left out of any sum that meets them. At q = (−1/5, 0, −1/5) in the conventional cell's reciprocal axes, interpolation gives 0.16i THz, and a supercell that holds that wave vector gives 0.43 THz. So that mode is an artefact of the interpolation.
In S2 43% of the rms force at 600 K isn't harmonic, so its values at that temperature and above are rough.
No separate long-range electric term is added to the phonons, so the splitting of longitudinal from transverse optical modes is missing at Γ and rough near it.
Ordinary hydrogen gives neutrons a large incoherent background, and the deuteride's strengths would differ.
